# The study of a defect in HSE06 for S2: RbXeF3

Its self-consistent runs, the preliminary ones and those for corrections included. Energies and band edges depend on the cutoff and k-points, and different programs and functionals share no zero. A gap that is reported also takes in k-points off these meshes
| Program | Functional | Cutoff (eV) | Cell | Å³/atom | k-points | Energy (eV) | Band edges on its mesh (eV) | Pressure (GPa) | Largest force (eV/Å) |
| --- | --- | --- | --- | --- | --- | --- | --- | --- | --- |
| Our DFT code | r2scan+rvv10 | 500 | Rb4Xe4F12 | 20.596 | 12 | −44460.21291 | 2.6514 4.4691 | −0.226 | 0.0753 |
| Our DFT code | r2scan+rvv10 | 500 | Rb4Xe4F12 | 20.529 | 12 | −44460.21457 | 2.6886 4.5331 | −0.001 | 0.0013 |
| Our DFT code | r2scan+rvv10 | 500 | Rb4Xe4F12 | 20.529 | 27 | −44460.21471 | 2.6886 4.5272 | −0.002 | 0.0013 |
| Our DFT code | r2scan (the frozen core as stored) | 500 | Rb4Xe4F12 | 20.529 | 12 | −44478.72898 | 2.7059 4.5578 | 0.913 | 0.0233 |
| Our DFT code | r2scan (the frozen core as stored) | 500 | Rb4Xe4F12 | 20.529 | 27 | −44478.72911 | 2.7059 4.5517 | 0.912 | 0.0233 |
| Our DFT code | r2scan (the frozen core as stored) | 500 | Rb4Xe4F12 | 20.529 | 27 | −44478.72911 | 2.7059 4.5517 |  |  |
| Our DFT code | hse06 (the frozen core as stored) | 500 | Rb4Xe4F12 | 20.529 | 12 | −44382.16835 | 1.7498 4.9562 |  |  |
| Our DFT code | r2scan (the frozen core as stored) | 500 | Rb4Xe4F12 | 20.529 | 22 | −44478.72915 | 2.7059 4.5578 | 0.912 | 0.0233 |
| VASP | r2scan | 420 | Rb4Xe4F12 | 20.529 | 22 | −215.98438 |  | −0.059 | 0.8233 |
| VASP | r2scan+rvv10 | 420 | Rb4Xe4F12 | 20.529 | 22 | −211.00278 |  | −0.880 | 0.8556 |
| Our DFT code | r2scan | 500 | Rb4Xe4F12 | 20.529 | 12 | −44478.72636 | 2.7070 4.5573 | 0.910 | 0.0260 |
| Our DFT code | r2scan | 500 | Rb4Xe4F12 | 20.529 | 27 | −44478.72649 | 2.7070 4.5512 | 0.910 | 0.0260 |
| Our DFT code | r2scan | 500 | Rb4Xe4F12 | 20.529 | 12 | −44478.72636 | 2.7069 4.5573 |  |  |
| Our DFT code | r2scan | 500 | Rb4Xe4F12 | 20.529 | 22 | −44478.72645 | 2.7070 4.5573 |  |  |

Its other runs
| Program | Run | Functional | Cutoff or basis | Atoms | k-mesh | Charge | Energy (eV) | Levels round the gap (eV) |
| --- | --- | --- | --- | --- | --- | --- | --- | --- |
| VASP | supercell | pbesol | 300 eV | 80 | one point |  | −216.41972 | −3.296 −3.264 −1.966 −1.946 |
| VASP | supercell | pbesol | 300 eV | 81 | one point | -1 | −221.41519 | −3.103 −3.077 −2.070 −1.924 |
| VASP | supercell | pbesol | 300 eV | 81 | one point | -1 | −221.48303 | −3.216 −3.152 −2.093 −1.947 |
| VASP | supercell | pbesol | 300 eV | 81 | one point | +1 | −214.65968 | −3.629 −3.607 −3.605 −1.912 |
| VASP | supercell | pbesol | 300 eV | 81 | one point | +1 | −214.62464 | −3.621 −3.600 −3.592 −1.922 |
| VASP | supercell | pbesol | 300 eV | 81 | one point | +1 | −214.76913 | −3.623 −3.609 −1.922 −1.776; −3.499 −3.487 −3.451 −3.429 |
| VASP | supercell | pbesol | 300 eV | 81 | one point | +1 | −214.97308 | −3.178 −3.097 −2.786 −1.960 |
| VASP | supercell | pbesol | 300 eV | 81 | one point | +1 | −214.97397 | −3.190 −3.118 −2.818 −1.948 |
| VASP | supercell | pbesol | 300 eV | 81 | one point | +1 | −214.85139 | −3.171 −3.098 −2.770 −1.983 |
| VASP | supercell | pbesol | 300 eV | 81 | one point | +1 | −214.84462 | −3.615 −3.603 −1.889 −1.819; −3.492 −3.481 −3.445 −3.401 |
| VASP | supercell | pbesol | 300 eV | 81 | one point | +3 | −207.31547 | −3.791 −3.783 −3.773 −3.686 |
| VASP | supercell | pbesol | 300 eV | 81 | one point | +3 | −207.19520 | −3.628 −3.625 −3.607 −3.231 |
| VASP | supercell | pbesol | 300 eV | 81 | one point | +3 | −207.90323 | −3.891 −3.883 −3.877 −2.701 |
| VASP | supercell | pbesol | 300 eV | 81 | one point | +3 | −207.93681 | −3.869 −3.861 −3.853 −2.770 |
| VASP | supercell | pbesol | 300 eV | 81 | one point | +3 | −207.79149 | −3.878 −3.870 −3.860 −2.761 |
| VASP | supercell | pbesol | 300 eV | 81 | one point | +3 | −208.08280 | −3.959 −3.954 −2.744 −1.768; −3.798 −3.790 −3.760 −3.723 |
| VASP | supercell | pbesol | 300 eV | 81 | one point |  | −218.17284 | −3.535 −3.514 −2.006 −1.859; −3.448 −3.420 −3.397 −2.006 |
| VASP | supercell | pbesol | 300 eV | 81 | one point |  | −217.98306 | −3.232 −3.178 −1.955 −1.907; −3.239 −3.210 −2.136 −1.955 |
| VASP | supercell | pbesol | 300 eV | 81 | one point | +2 | −211.67666 | −3.574 −3.564 −2.728 −1.845; −3.501 −3.479 −3.448 −2.728 |
| VASP | supercell | pbesol | 300 eV | 81 | one point | +2 | −211.68824 | −3.573 −3.559 −2.752 −1.844; −3.504 −3.480 −3.449 −2.753 |
| VASP | supercell | r2scan+rvv10 | 420 eV | 80 | one point |  | −844.47548 | −3.676 −3.651 −1.996 −1.992 |
| VASP | supercell | r2scan+rvv10 | 420 eV | 81 | one point | -1 | −850.62436 | −3.600 −3.543 −2.150 −1.988 |
| VASP | supercell | r2scan+rvv10 | 420 eV | 81 | one point | +1 | −843.41883 | −3.594 −3.492 −2.962 −1.997 |
| VASP | supercell | r2scan+rvv10 | 420 eV | 81 | one point | +3 | −835.69910 | −4.456 −4.437 −2.912 −1.757; −4.202 −4.174 −4.154 −4.097 |
| VASP | supercell | r2scan+rvv10 | 420 eV | 81 | one point |  | −846.88444 | −3.634 −3.570 −2.029 −1.913; −3.582 −3.474 −2.030 −1.987 |
| VASP | supercell | r2scan+rvv10 | 420 eV | 81 | one point | +2 | −839.72635 | −3.999 −3.986 −2.900 −1.861; −3.922 −3.881 −3.836 −2.900 |
